# Molecular dynamics: survival, melting and thermal motion: Fr3Pd5, polymorph S13

Fr3Pd5 is treated as an alloy, with no charges.

Heating polymorph S13 at 20 K/ps and zero pressure in the learned potential PET-MAD (192 atoms, classical nuclei, and no surface, so a crystal superheats); ± is the standard error over runs, or half the step between readings if larger; sliding layers or chains would also count as lost order and as flow; the potential learned r²SCAN, without spin–orbit coupling
run   mean order stays under 0.25 (K)  all atoms flow (K)  run ended (K)
1     796                              1234                1552, flowing
2     995                              1074                1234, flowing
3     1393                             1631                1791, flowing
mean  1061 ± 175                       1313 ± 166

The volume at rest (Å³/atom), from which all these runs begin
in the potential                 37.72
in r²SCAN+rVV10, for comparison  35.58

A slab of the crystal beside its melt
no result: The crystal was to be compared with its melt at 960 K, but by itself it had lost most of its order at 300 K, so those runs are set aside.

Fixed temperatures, 25 ps each; ± is from five blocks, taken 1.5 times for their correlation; the enthalpy is from the crystal at rest; order is 1 at rest, and falls to 0 in a liquid but also where whole layers slide or groups turn; moves are over the last 20 ps, after settling; relaxed is the last frame at 0 K against the start
T set (K)  found (K)  enthalpy (meV/atom)  V (Å³/atom)     mean order  elements' order  atoms beyond 2 Å, 6 Å (%)  relaxed (meV/atom)
300        301        83.5 ± 0.8           39.016 ± 0.131  -0.05       -0.09 to -0.03   0, 0                       1.4
500        495        139.1 ± 2.3          39.580 ± 0.153  0.32        0.31 to 0.33     0, 0                       5.3
700        682        193.7 ± 3.9          41.070 ± 0.255  0.08        0.05 to 0.15     100, 66                    8.0
900        911        263.7 ± 2.6          40.818 ± 0.400  0.05        0.04 to 0.06     96, 35                     13.3
1100       1107       318.8 ± 6.9          41.956 ± 0.814  0.00        -0.02 to 0.03    100, 97                    17.6

The runs that lost their order. Lost order needn't be melting: an element whose atoms stay, or that keeps a reflection well above chance (2/√atoms), is still ordered, as when groups turn or layers or chains slide. Its size is the Bragg amplitude per atom, at most 1, over three frames from the last fifth of the run, and only reflections over chance or 0.5 at rest are searched. Indices refer to the smallest cell (a, b, c = 4.55, 10.54, 13.12 Å; α, β, γ = 100°, 90°, 103°), whose axes needn't be the conventional cell's
T (K)  element  atoms  beyond 2 Å  beyond 6 Å  its strongest reflection  at rest  at the end  chance can give
300    Pd       120    0           0           0 1 0                     0.98     0.97        0.18
300    Fr       72     0           0           0 2 0                     0.91     0.91        0.24
700    Pd       120    120         60          0 1 0                     0.98     0.95        0.18
700    Fr       72     72          66          0 2 0                     0.91     0.84        0.24
900    Pd       120    120         39          0 1 0                     0.98     0.96        0.18
900    Fr       72     64          29          0 2 0                     0.91     0.87        0.24
1100   Pd       120    120         120         0 1 0                     0.98     0.92        0.18
1100   Fr       72     72          66          0 2 0                     0.91     0.76        0.24

In polymorph S13 the volume had not settled at fixed temperature: over the 10 ps in which it was averaged, it drifted by +4.4% at 900 K and +8.9% at 1100 K. So those runs' volumes and enthalpies aren't equilibrium values, which the ± doesn't cover.

Wall time and hardware
Molecular dynamics (heating) in PET-MAD, 192 atoms, 74259 configurations: 31245 s on 16 CPU cores
Molecular dynamics (beside the melt) in PET-MAD, 192 atoms, 9662 configurations: 3882 s on 60 CPU cores
Molecular dynamics (fixed temperatures) in PET-MAD, 192 atoms, 41756 configurations: 12868 s on 16 CPU cores

This crystal is soft, and the box in these runs follows its stress slowly, which can hold a soft crystal together for so short a time. So its survival in the hotter runs, and the temperatures at which it lost its order or melted, may be overstated.
